# A search for the first reaction for S14: VBSO3

Its self-consistent runs, the preliminary ones and those for corrections included. Energies and band edges depend on the cutoff and k-points, and different programs and functionals share no zero
| Program | Functional | Cutoff (eV) | Cell | Å³/atom | k-points | Energy (eV) | Pressure (GPa) | Largest force (eV/Å) |
| --- | --- | --- | --- | --- | --- | --- | --- | --- |
| VASP | r2scan+rvv10 (spin) | 500 | V2B2O6 | 8.970 | 13 | −107.73004 |  | 0.0311 |
| VASP | r2scan+rvv10 (spin) | 600 | V2B2O6 | 8.882 | 13 | −107.76319 | −0.090 | 0.0002 |
| VASP | r2scan+rvv10 (spin) | 600 | V2B2O6 | 8.882 | 38 | −107.76356 | −0.096 | 0.0008 |
| VASP | r2scan+rvv10 | 500 | V2B2O6 | 8.882 | 17 | −104.93064 |  | 0.3429 |
| VASP | r2scan+rvv10 (spin) | 500 | V2B2O6 | 8.882 | 17 | −107.73449 |  | 0.0052 |
| VASP | r2scan+rvv10 (spin) | 500 | V2B2O6 | 8.882 | 17 | −107.66723 |  | 0.0211 |
| VASP | r2scan+rvv10 (spin) | 500 | V4B4O12 | 8.882 | 26 | −215.42836 |  | 0.0523 |
| VASP | r2scan+rvv10 (spin) | 500 | V2B2O6 | 8.882 | 20 | −107.73541 |  | 0.0054 |
| VASP | r2scan+rvv10 (spin) | 500 | V4B4O12 | 8.882 | 10 | −215.40261 |  | 0.0531 |
| VASP | r2scan+rvv10 (spin) | 500 | V4B4O12 | 8.882 | 26 | −215.39141 |  | 0.0513 |
| VASP | r2scan+rvv10 (spin) | 600 | V2B2O6 | 8.882 | 32 | −107.76370 | −0.097 | 0.0008 |
| VASP | r2scan+rvv10 | 600 | O1H2 | 650.000 | 1 | −15.06425 | −0.002 | 0.0013 |
| VASP | r2scan+rvv10 | 600 | O1H2 | 650.000 | 1 | −15.06427 | −0.002 | 0.0012 |
| VASP | r2scan+rvv10 (spin) | 500 | H24O12 | 7.553 | 6 | −189.25167 |  | 0.1471 |
| VASP | r2scan+rvv10 | 600 | H24O12 | 7.623 | 6 | −189.36404 | 0.038 | 0.0119 |
| VASP | r2scan+rvv10 | 600 | H24O12 | 7.623 | 16 | −189.36406 | −0.232 | 0.0119 |
| VASP | r2scan+rvv10 (spin) | 500 | H24O12 | 7.799 | 6 | −189.14530 |  | 0.1302 |
| VASP | r2scan+rvv10 | 600 | H24O12 | 7.701 | 6 | −189.29033 | 0.054 | 0.0072 |
| VASP | r2scan+rvv10 | 600 | H24O12 | 7.701 | 18 | −189.29000 | −0.189 | 0.0077 |
| VASP | r2scan+rvv10 (spin) | 500 | H8O4 | 6.227 | 12 | −63.04217 |  | 0.1829 |
| VASP | r2scan+rvv10 | 600 | H8O4 | 6.065 | 12 | −63.09342 | 0.128 | 0.0228 |
| VASP | r2scan+rvv10 | 600 | H8O4 | 6.065 | 40 | −63.09322 | −0.156 | 0.0229 |
| VASP | r2scan+rvv10 (spin) | 500 | V4S16 | 23.352 | 6 | −200.86281 |  | 0.2053 |
| VASP | r2scan+rvv10 | 600 | V4S16 | 20.803 | 6 | −201.21303 | −0.026 | 0.0227 |
| VASP | r2scan+rvv10 | 600 | V4S16 | 20.772 | 6 | −201.21363 | 0.010 | 0.0089 |
| VASP | r2scan+rvv10 (spin) | 500 | V4S16 | 20.772 | 6 | −201.35310 |  | 0.9590 |
| VASP | r2scan+rvv10 | 500 | V4S16 | 20.772 | 6 | −201.11687 |  | 0.0263 |
| VASP | r2scan+rvv10 (spin) | 500 | V8S32 | 20.772 | 4 | −402.71033 |  | 0.9705 |
| VASP | r2scan+rvv10 (spin) | 600 | V4S16 | 21.009 | 6 | −201.71589 | −0.009 | 0.0109 |
| VASP | r2scan+rvv10 (spin) | 600 | V4S16 | 21.009 | 18 | −201.71820 | 0.075 | 0.0102 |
| VASP | r2scan+rvv10 (spin) | 500 | V4S16 | 21.009 | 22 | −200.67438 |  | 0.1299 |
| VASP | r2scan+rvv10 (spin) | 500 | V4S16 | 21.009 | 22 | −201.36375 |  | 0.8058 |
| VASP | r2scan+rvv10 (spin) | 500 | V4S16 | 21.009 | 22 | −201.62460 |  | 0.0139 |
| VASP | r2scan+rvv10 (spin) | 500 | V4S16 | 21.009 | 22 | −201.24545 |  | 1.0400 |
| VASP | r2scan+rvv10 (spin) | 500 | V8S32 | 21.009 | 17 | −403.25396 |  | 0.0167 |
| VASP | r2scan+rvv10 (spin) | 500 | V4S16 | 21.009 | 27 | −200.67339 |  | 0.1278 |
| VASP | r2scan+rvv10 (spin) | 600 | V4S16 | 21.028 | 6 | −201.50403 | −0.008 | 0.0070 |
| VASP | r2scan+rvv10 (spin) | 600 | V4S16 | 21.028 | 18 | −201.50598 | 0.059 | 0.0058 |
| VASP | r2scan+rvv10 (spin) | 500 | B6H18O18 | 8.833 | 6 | −277.35683 |  | 0.1524 |
| VASP | r2scan+rvv10 | 600 | B6H18O18 | 8.691 | 4 | −277.49217 | −0.009 | 0.0217 |
| VASP | r2scan+rvv10 | 600 | B6H18O18 | 8.691 | 16 | −277.49229 | −0.142 | 0.0203 |
| VASP | r2scan+rvv10 (spin) | 500 | H1V3O6 | 9.624 | 19 | −110.20260 |  | 0.4231 |
| VASP | r2scan+rvv10 (spin) | 600 | H1V3O6 | 9.506 | 19 | −110.28250 | 0.139 | 0.0371 |
| VASP | r2scan+rvv10 (spin) | 600 | H1V3O6 | 9.506 | 84 | −110.28230 | 0.150 | 0.0366 |
| VASP | r2scan+rvv10 | 500 | H1V3O6 | 9.506 | 40 | −108.61021 |  | 0.4735 |
| VASP | r2scan+rvv10 (spin) | 500 | H1V3O6 | 9.506 | 40 | −110.22696 |  | 0.0719 |
| VASP | r2scan+rvv10 (spin) | 500 | H1V3O6 | 9.506 | 40 | −110.08094 |  | 0.5529 |
| VASP | r2scan+rvv10 (spin) | 500 | H1V3O6 | 9.506 | 40 | −110.08663 |  | 0.5581 |
| VASP | r2scan+rvv10 (spin) | 500 | H1V3O6 | 9.506 | 40 | −109.92530 |  | 0.7078 |
| VASP | r2scan+rvv10 (spin) | 500 | H2V6O12 | 9.506 | 32 | −220.08106 |  | 0.8861 |
| VASP | r2scan+rvv10 (spin) | 500 | H1V3O6 | 9.506 | 40 | −110.22782 |  | 0.0711 |
| VASP | r2scan+rvv10 (spin) | 500 | H2V6O12 | 9.506 | 24 | −220.42025 |  | 0.0945 |
| VASP | r2scan+rvv10 (spin) | 500 | H1V3O6 | 9.506 | 39 | −110.22835 |  | 0.0709 |
| VASP | r2scan+rvv10 (spin) | 500 | H2V6O12 | 9.506 | 32 | −220.08178 |  | 0.8702 |
| VASP | r2scan+rvv10 (spin) | 600 | H2V6O12 | 9.507 | 19 | −220.29134 | 0.022 | 0.0168 |
| VASP | r2scan+rvv10 (spin) | 600 | H2V6O12 | 9.507 | 76 | −220.29140 | 0.039 | 0.0163 |
| VASP | r2scan+rvv10 (spin) | 600 | H1V3O6 | 9.506 | 86 | −110.28238 | 0.154 | 0.0375 |
| VASP | r2scan+rvv10 (spin) | 500 | B4H12O12 | 8.907 | 14 | −184.90553 |  | 0.2215 |
| VASP | r2scan+rvv10 | 600 | B4H12O12 | 8.674 | 10 | −184.99639 | 0.009 | 0.0115 |
| VASP | r2scan+rvv10 | 600 | B4H12O12 | 8.674 | 51 | −184.99652 | −0.127 | 0.0112 |
| VASP | r2scan+rvv10 (spin) | 500 | V3H2O6 | 8.952 | 16 | −113.98268 |  | 0.1849 |
| VASP | r2scan+rvv10 (spin) | 600 | V3H2O6 | 8.856 | 28 | −114.05844 | 0.045 | 0.0026 |
| VASP | r2scan+rvv10 | 500 | V3H2O6 | 8.856 | 46 | −111.74783 |  | 0.4296 |
| VASP | r2scan+rvv10 (spin) | 500 | V3H2O6 | 8.856 | 46 | −114.00363 |  | 0.0598 |
| VASP | r2scan+rvv10 (spin) | 500 | V3H2O6 | 8.856 | 46 | −113.61455 |  | 0.5928 |
| VASP | r2scan+rvv10 (spin) | 500 | V6H4O12 | 8.856 | 25 | −227.66709 |  | 0.2755 |
| VASP | r2scan+rvv10 (spin) | 500 | V3H2O6 | 8.856 | 50 | −114.00553 |  | 0.0597 |
| VASP | r2scan+rvv10 (spin) | 500 | V3H2O6 | 8.856 | 46 | −113.76413 |  | 0.4369 |
| VASP | r2scan+rvv10 (spin) | 500 | V6H4O12 | 8.856 | 51 | −227.56642 |  | 0.4434 |
| VASP | r2scan+rvv10 (spin) | 500 | V3H2O6 | 8.856 | 61 | −114.00509 |  | 0.0600 |
| VASP | r2scan+rvv10 (spin) | 500 | V6H4O12 | 8.856 | 42 | −227.57081 |  | 0.4168 |
| VASP | r2scan+rvv10 (spin) | 500 | V3H2O6 | 8.856 | 51 | −114.00480 |  | 0.0595 |
| VASP | r2scan+rvv10 (spin) | 500 | V6H4O12 | 8.856 | 25 | −227.44860 |  | 0.2036 |
| VASP | r2scan+rvv10 (spin) | 500 | V3H2O6 | 8.856 | 50 | −114.00560 |  | 0.0590 |
| VASP | r2scan+rvv10 (spin) | 600 | V3H2O6 | 8.856 | 152 | −114.05840 | 0.019 | 0.0076 |
| VASP | r2scan+rvv10 (spin) | 500 | B12H12O24 | 8.803 | 7 | −364.42064 |  | 0.2311 |
| VASP | r2scan+rvv10 | 600 | B12H12O24 | 8.388 | 6 | −364.56782 | 0.025 | 0.0093 |
| VASP | r2scan+rvv10 | 600 | B12H12O24 | 8.388 | 24 | −364.56811 | −0.081 | 0.0089 |
| VASP | r2scan+rvv10 (spin) | 500 | V4H2O8 | 9.509 | 15 | −149.39153 |  | 0.4380 |
| VASP | r2scan+rvv10 (spin) | 600 | V4H2O8 | 9.436 | 22 | −149.51005 | −0.006 | 0.0093 |
| VASP | r2scan+rvv10 | 500 | V4H2O8 | 9.436 | 30 | −146.73580 |  | 1.2217 |
| VASP | r2scan+rvv10 (spin) | 500 | V4H2O8 | 9.436 | 30 | −149.43889 |  | 0.0632 |
| VASP | r2scan+rvv10 (spin) | 500 | V4H2O8 | 9.436 | 30 | −148.90085 |  | 0.8607 |
| VASP | r2scan+rvv10 (spin) | 500 | V4H2O8 | 9.436 | 30 | −149.40565 |  | 0.0916 |
| VASP | r2scan+rvv10 (spin) | 500 | V8H4O16 | 9.436 | 20 | −298.10370 |  | 0.5739 |
| VASP | r2scan+rvv10 (spin) | 500 | V8H4O16 | 9.436 | 19 | −298.14200 |  | 0.6410 |
| VASP | r2scan+rvv10 (spin) | 600 | V4H2O8 | 9.436 | 70 | −149.51022 | 0.050 | 0.0112 |
